# Phonons of F1-1 in DFT: Na13Li5Cu4Ag2Cl24

Calculated with VASP (r²SCAN+rVV10) and phonopy.

## The displacements

| Run | Atom | Displacement (Å) | Energy above the undisplaced cell (meV) | Restoring force over displacement (eV/Å²) | Electronic steps |
| --- | --- | --- | --- | --- | --- |
| 1 | Li 1 | 0.0200 −0.0000 0.0000 | 0.35 | 0.781 | 17 |
| 2 | Li 1 | −0.0063 0.0190 0.0000 | 0.31 | 2.012 | 17 |
| 3 | Li 1 | −0.0063 −0.0064 0.0179 | 0.33 | 1.078 | 17 |
| 4 | Li 2 | 0.0200 −0.0000 0.0000 | 0.32 | 1.810 | 17 |
| 5 | Li 2 | −0.0063 0.0190 0.0000 | 0.27 | 1.686 | 17 |
| 6 | Li 2 | −0.0063 −0.0064 0.0179 | 0.34 | 1.523 | 17 |
| 7 | Li 3 | 0.0200 −0.0000 0.0000 | 0.10 | 1.946 | 17 |
| 8 | Li 3 | −0.0063 0.0190 0.0000 | 0.44 | 1.764 | 13 |
| 9 | Li 3 | −0.0063 −0.0064 0.0179 | 0.22 | 0.547 | 17 |
| 10 | Li 4 | 0.0200 −0.0000 0.0000 | 0.49 | 1.784 | 17 |
| 11 | Li 4 | −0.0063 0.0190 0.0000 | 0.09 | 0.364 | 17 |
| 12 | Li 4 | −0.0063 −0.0064 0.0179 | 0.34 | 1.904 | 17 |
| 13 | Li 5 | 0.0200 −0.0000 0.0000 | 0.49 | 1.661 | 17 |
| 14 | Li 5 | −0.0063 0.0190 0.0000 | 0.09 | 1.932 | 17 |
| 15 | Li 5 | −0.0063 −0.0064 0.0179 | 0.21 | 1.286 | 17 |
| 16 | Na 6 | 0.0200 −0.0000 0.0000 | 0.78 | 3.054 | 17 |
| 17 | Na 6 | −0.0063 0.0190 0.0000 | 0.29 | 1.820 | 17 |
| 18 | Na 6 | −0.0063 −0.0064 0.0179 | 0.58 | 3.192 | 17 |
| 19 | Na 7 | 0.0200 −0.0000 0.0000 | 0.66 | 2.967 | 17 |
| 20 | Na 7 | −0.0063 0.0190 0.0000 | 0.30 | 1.855 | 17 |
| 21 | Na 7 | −0.0063 −0.0064 0.0179 | 0.72 | 3.004 | 13 |
| 22 | Na 8 | 0.0200 −0.0000 0.0000 | 0.57 | 2.982 | 17 |
| 23 | Na 8 | −0.0063 0.0190 0.0000 | 0.53 | 2.982 | 17 |
| 24 | Na 8 | −0.0063 −0.0064 0.0179 | 0.67 | 3.036 | 17 |
| 25 | Na 9 | 0.0200 −0.0000 0.0000 | 0.50 | 2.564 | 17 |
| 26 | Na 9 | −0.0063 0.0190 0.0000 | 0.49 | 2.678 | 17 |
| 27 | Na 9 | −0.0063 −0.0064 0.0179 | 0.64 | 2.843 | 17 |
| 28 | Na 10 | 0.0200 −0.0000 0.0000 | 0.70 | 3.107 | 17 |
| 29 | Na 10 | −0.0063 0.0190 0.0000 | 0.52 | 2.055 | 17 |
| 30 | Na 10 | −0.0063 −0.0064 0.0179 | 0.65 | 3.301 | 17 |
| 31 | Na 11 | 0.0200 −0.0000 0.0000 | 0.52 | 2.809 | 17 |
| 32 | Na 11 | −0.0063 0.0190 0.0000 | 0.47 | 2.615 | 14 |
| 33 | Na 11 | −0.0063 −0.0064 0.0179 | 0.82 | 3.138 | 13 |
| 34 | Na 12 | 0.0200 −0.0000 0.0000 | 0.38 | 1.896 | 17 |
| 35 | Na 12 | −0.0063 0.0190 0.0000 | 0.54 | 2.376 | 17 |
| 36 | Na 12 | −0.0063 −0.0064 0.0179 | 0.48 | 2.291 | 17 |
| 37 | Na 13 | 0.0200 −0.0000 0.0000 | 0.63 | 2.472 | 17 |
| 38 | Na 13 | −0.0063 0.0190 0.0000 | 0.58 | 2.826 | 17 |
| 39 | Na 13 | −0.0063 −0.0064 0.0179 | 0.45 | 2.448 | 16 |
| 40 | Na 14 | 0.0200 −0.0000 0.0000 | 0.45 | 2.382 | 17 |
| 41 | Na 14 | −0.0063 0.0190 0.0000 | 0.50 | 2.360 | 17 |
| 42 | Na 14 | −0.0063 −0.0064 0.0179 | 0.66 | 3.374 | 17 |
| 43 | Na 15 | 0.0200 −0.0000 0.0000 | 0.54 | 2.770 | 17 |
| 44 | Na 15 | −0.0063 0.0190 0.0000 | 0.62 | 3.112 | 17 |
| 45 | Na 15 | −0.0063 −0.0064 0.0179 | 0.49 | 2.960 | 17 |
| 46 | Na 16 | 0.0200 −0.0000 0.0000 | 0.59 | 2.286 | 17 |
| 47 | Na 16 | −0.0063 0.0190 0.0000 | 0.61 | 3.150 | 13 |
| 48 | Na 16 | −0.0063 −0.0064 0.0179 | 0.46 | 2.325 | 17 |
| 49 | Na 17 | 0.0200 −0.0000 0.0000 | 0.63 | 2.933 | 17 |
| 50 | Na 17 | −0.0063 0.0190 0.0000 | 0.63 | 2.988 | 17 |
| 51 | Na 17 | −0.0063 −0.0064 0.0179 | 0.53 | 3.032 | 17 |
| 52 | Na 18 | 0.0200 −0.0000 0.0000 | 0.55 | 2.331 | 17 |
| 53 | Na 18 | −0.0063 0.0190 0.0000 | 0.58 | 2.962 | 17 |
| 54 | Na 18 | −0.0063 −0.0064 0.0179 | 0.48 | 2.611 | 14 |
| 55 | Cl 19 | 0.0200 −0.0000 0.0000 | 0.77 | 3.949 | 17 |
| 56 | Cl 19 | −0.0063 0.0190 0.0000 | 0.40 | 2.203 | 17 |
| 57 | Cl 19 | −0.0063 −0.0064 0.0179 | 0.77 | 3.871 | 17 |
| 58 | Cl 20 | 0.0200 −0.0000 0.0000 | 0.56 | 3.038 | 17 |
| 59 | Cl 20 | −0.0063 0.0190 0.0000 | 0.69 | 3.494 | 17 |
| 60 | Cl 20 | −0.0063 −0.0064 0.0179 | 0.60 | 3.279 | 17 |
| 61 | Cl 21 | 0.0200 −0.0000 0.0000 | 0.81 | 3.612 | 17 |
| 62 | Cl 21 | −0.0063 0.0190 0.0000 | 0.48 | 2.642 | 17 |
| 63 | Cl 21 | −0.0063 −0.0064 0.0179 | 0.64 | 3.431 | 17 |
| 64 | Cl 22 | 0.0200 −0.0000 0.0000 | 0.83 | 4.146 | 17 |
| 65 | Cl 22 | −0.0063 0.0190 0.0000 | 0.61 | 2.677 | 17 |
| 66 | Cl 22 | −0.0063 −0.0064 0.0179 | 0.78 | 4.028 | 17 |
| 67 | Cl 23 | 0.0200 −0.0000 0.0000 | 0.61 | 3.141 | 17 |
| 68 | Cl 23 | −0.0063 0.0190 0.0000 | 0.60 | 3.036 | 17 |
| 69 | Cl 23 | −0.0063 −0.0064 0.0179 | 0.65 | 3.333 | 17 |
| 70 | Cl 24 | 0.0200 −0.0000 0.0000 | 0.53 | 3.238 | 17 |
| 71 | Cl 24 | −0.0063 0.0190 0.0000 | 0.53 | 2.567 | 17 |
| 72 | Cl 24 | −0.0063 −0.0064 0.0179 | 0.74 | 3.448 | 17 |
| 73 | Cl 25 | 0.0200 −0.0000 0.0000 | 0.69 | 3.313 | 17 |
| 74 | Cl 25 | −0.0063 0.0190 0.0000 | 0.75 | 3.587 | 17 |
| 75 | Cl 25 | −0.0063 −0.0064 0.0179 | 0.67 | 3.223 | 17 |
| 76 | Cl 26 | 0.0200 −0.0000 0.0000 | 0.66 | 3.381 | 17 |
| 77 | Cl 26 | −0.0063 0.0190 0.0000 | 0.51 | 2.678 | 16 |
| 78 | Cl 26 | −0.0063 −0.0064 0.0179 | 0.71 | 3.548 | 17 |
| 79 | Cl 27 | 0.0200 −0.0000 0.0000 | 0.67 | 3.381 | 17 |
| 80 | Cl 27 | −0.0063 0.0190 0.0000 | 0.43 | 2.353 | 17 |
| 81 | Cl 27 | −0.0063 −0.0064 0.0179 | 0.71 | 3.549 | 17 |
| 82 | Cl 28 | 0.0200 −0.0000 0.0000 | 0.60 | 4.321 | 13 |
| 83 | Cl 28 | −0.0063 0.0190 0.0000 | 1.30 | 5.455 | 17 |
| 84 | Cl 28 | −0.0063 −0.0064 0.0179 | 0.51 | 2.299 | 17 |
| 85 | Cl 29 | 0.0200 −0.0000 0.0000 | 0.65 | 3.055 | 17 |
| 86 | Cl 29 | −0.0063 0.0190 0.0000 | 0.36 | 1.903 | 17 |
| 87 | Cl 29 | −0.0063 −0.0064 0.0179 | 0.68 | 3.582 | 17 |
| 88 | Cl 30 | 0.0200 −0.0000 0.0000 | 0.63 | 3.174 | 17 |
| 89 | Cl 30 | −0.0063 0.0190 0.0000 | 0.91 | 3.982 | 17 |
| 90 | Cl 30 | −0.0063 −0.0064 0.0179 | 0.65 | 3.321 | 17 |
| 91 | Cl 31 | 0.0200 −0.0000 0.0000 | 0.49 | 2.614 | 17 |
| 92 | Cl 31 | −0.0063 0.0190 0.0000 | 0.72 | 3.688 | 17 |
| 93 | Cl 31 | −0.0063 −0.0064 0.0179 | 0.61 | 2.837 | 17 |
| 94 | Cl 32 | 0.0200 −0.0000 0.0000 | 0.64 | 2.559 | 17 |
| 95 | Cl 32 | −0.0063 0.0190 0.0000 | 0.90 | 5.872 | 17 |
| 96 | Cl 32 | −0.0063 −0.0064 0.0179 | 1.39 | 5.365 | 17 |
| 97 | Cl 33 | 0.0200 −0.0000 0.0000 | 0.33 | 2.749 | 17 |
| 98 | Cl 33 | −0.0063 0.0190 0.0000 | 0.86 | 3.599 | 17 |
| 99 | Cl 33 | −0.0063 −0.0064 0.0179 | 1.57 | 9.173 | 13 |
| 100 | Cl 34 | 0.0200 −0.0000 0.0000 | 0.49 | 2.754 | 17 |
| 101 | Cl 34 | −0.0063 0.0190 0.0000 | 0.65 | 2.882 | 17 |
| 102 | Cl 34 | −0.0063 −0.0064 0.0179 | 0.50 | 2.482 | 17 |
| 103 | Cl 35 | 0.0200 −0.0000 0.0000 | 0.57 | 2.590 | 17 |
| 104 | Cl 35 | −0.0063 0.0190 0.0000 | 0.45 | 2.189 | 17 |
| 105 | Cl 35 | −0.0063 −0.0064 0.0179 | 1.59 | 6.373 | 17 |
| 106 | Cl 36 | 0.0200 −0.0000 0.0000 | 0.67 | 3.327 | 13 |
| 107 | Cl 36 | −0.0063 0.0190 0.0000 | 0.60 | 2.630 | 13 |
| 108 | Cl 36 | −0.0063 −0.0064 0.0179 | 0.96 | 5.956 | 17 |
| 109 | Cl 37 | 0.0200 −0.0000 0.0000 | 0.42 | 2.581 | 17 |
| 110 | Cl 37 | −0.0063 0.0190 0.0000 | 0.41 | 2.639 | 17 |
| 111 | Cl 37 | −0.0063 −0.0064 0.0179 | 1.89 | 7.418 | 17 |
| 112 | Cl 38 | 0.0200 −0.0000 0.0000 | 1.02 | 3.208 | 17 |
| 113 | Cl 38 | −0.0063 0.0190 0.0000 | 1.29 | 7.560 | 17 |
| 114 | Cl 38 | −0.0063 −0.0064 0.0179 | 1.01 | 5.065 | 17 |
| 115 | Cl 39 | 0.0200 −0.0000 0.0000 | 0.41 | 2.642 | 17 |
| 116 | Cl 39 | −0.0063 0.0190 0.0000 | 0.62 | 2.746 | 17 |
| 117 | Cl 39 | −0.0063 −0.0064 0.0179 | 1.20 | 5.982 | 17 |
| 118 | Cl 40 | 0.0200 −0.0000 0.0000 | 0.55 | 2.847 | 17 |
| 119 | Cl 40 | −0.0063 0.0190 0.0000 | 0.51 | 3.000 | 17 |
| 120 | Cl 40 | −0.0063 −0.0064 0.0179 | 0.53 | 2.609 | 17 |
| 121 | Cl 41 | 0.0200 −0.0000 0.0000 | 0.59 | 2.772 | 17 |
| 122 | Cl 41 | −0.0063 0.0190 0.0000 | 0.74 | 3.507 | 17 |
| 123 | Cl 41 | −0.0063 −0.0064 0.0179 | 0.55 | 3.153 | 17 |
| 124 | Cl 42 | 0.0200 −0.0000 0.0000 | 0.48 | 2.492 | 17 |
| 125 | Cl 42 | −0.0063 0.0190 0.0000 | 0.90 | 4.122 | 17 |
| 126 | Cl 42 | −0.0063 −0.0064 0.0179 | 1.08 | 5.900 | 17 |
| 127 | Cu 43 | 0.0200 −0.0000 0.0000 | 0.02 | 1.676 | 17 |
| 128 | Cu 43 | −0.0063 0.0190 0.0000 | 1.16 | 3.293 | 17 |
| 129 | Cu 43 | −0.0063 −0.0064 0.0179 | 1.49 | 6.998 | 17 |
| 130 | Cu 44 | 0.0200 −0.0000 0.0000 | 0.62 | 1.198 | 13 |
| 131 | Cu 44 | −0.0063 0.0190 0.0000 | 0.66 | 4.226 | 17 |
| 132 | Cu 44 | −0.0063 −0.0064 0.0179 | 1.07 | 6.234 | 17 |
| 133 | Cu 45 | 0.0200 −0.0000 0.0000 | 0.23 | 0.840 | 17 |
| 134 | Cu 45 | −0.0063 0.0190 0.0000 | 0.15 | 1.083 | 17 |
| 135 | Cu 45 | −0.0063 −0.0064 0.0179 | 0.99 | 6.180 | 17 |
| 136 | Cu 46 | 0.0200 −0.0000 0.0000 | 0.17 | 0.631 | 15 |
| 137 | Cu 46 | −0.0063 0.0190 0.0000 | 0.34 | 1.895 | 16 |
| 138 | Cu 46 | −0.0063 −0.0064 0.0179 | 2.05 | 11.078 | 17 |
| 139 | Ag 47 | 0.0200 −0.0000 0.0000 | 0.46 | 2.317 | 13 |
| 140 | Ag 47 | −0.0063 0.0190 0.0000 | 0.32 | 1.996 | 13 |
| 141 | Ag 47 | −0.0063 −0.0064 0.0179 | 0.58 | 3.243 | 13 |
| 142 | Ag 48 | 0.0200 −0.0000 0.0000 | 0.39 | 2.259 | 17 |
| 143 | Ag 48 | −0.0063 0.0190 0.0000 | 0.40 | 2.287 | 17 |
| 144 | Ag 48 | −0.0063 −0.0064 0.0179 | 0.33 | 2.271 | 13 |
| 145 | Li 1 | −0.0200 0.0000 −0.0000 | 0.21 | 1.294 | 17 |
| 146 | Li 1 | 0.0063 −0.0190 −0.0000 | 0.33 | 1.704 | 17 |
| 147 | Li 1 | 0.0063 0.0064 −0.0179 | 0.40 | 1.732 | 17 |
| 148 | Li 2 | −0.0200 0.0000 −0.0000 | 0.37 | 0.807 | 17 |
| 149 | Li 2 | 0.0063 −0.0190 −0.0000 | 0.21 | 0.725 | 17 |
| 150 | Li 2 | 0.0063 0.0064 −0.0179 | 0.35 | 1.256 | 17 |
| 151 | Li 3 | −0.0200 0.0000 −0.0000 | 0.27 | 0.975 | 17 |
| 152 | Li 3 | 0.0063 −0.0190 −0.0000 | −0.17 | 0.828 | 17 |
| 153 | Li 3 | 0.0063 0.0064 −0.0179 | 0.25 | 1.695 | 17 |
| 154 | Li 4 | −0.0200 0.0000 −0.0000 | −0.02 | 1.375 | 17 |
| 155 | Li 4 | 0.0063 −0.0190 −0.0000 | 0.40 | 1.668 | 17 |
| 156 | Li 4 | 0.0063 0.0064 −0.0179 | 0.17 | 1.059 | 13 |
| 157 | Li 5 | −0.0200 0.0000 −0.0000 | 0.14 | 1.244 | 17 |
| 158 | Li 5 | 0.0063 −0.0190 −0.0000 | 0.50 | 0.644 | 17 |
| 159 | Li 5 | 0.0063 0.0064 −0.0179 | 0.27 | 1.658 | 17 |
| 160 | Na 6 | −0.0200 0.0000 −0.0000 | 0.50 | 2.697 | 17 |
| 161 | Na 6 | 0.0063 −0.0190 −0.0000 | 0.66 | 2.986 | 17 |
| 162 | Na 6 | 0.0063 0.0064 −0.0179 | 0.54 | 2.832 | 17 |
| 163 | Na 7 | −0.0200 0.0000 −0.0000 | 0.63 | 2.844 | 17 |
| 164 | Na 7 | 0.0063 −0.0190 −0.0000 | 0.41 | 2.328 | 17 |
| 165 | Na 7 | 0.0063 0.0064 −0.0179 | 0.64 | 3.041 | 17 |
| 166 | Na 8 | −0.0200 0.0000 −0.0000 | 0.72 | 2.822 | 17 |
| 167 | Na 8 | 0.0063 −0.0190 −0.0000 | 0.55 | 2.385 | 17 |
| 168 | Na 8 | 0.0063 0.0064 −0.0179 | 0.57 | 2.653 | 17 |
| 169 | Na 9 | −0.0200 0.0000 −0.0000 | 0.73 | 2.958 | 17 |
| 170 | Na 9 | 0.0063 −0.0190 −0.0000 | 0.43 | 2.214 | 17 |
| 171 | Na 9 | 0.0063 0.0064 −0.0179 | 0.46 | 2.420 | 17 |
| 172 | Na 10 | −0.0200 0.0000 −0.0000 | 0.58 | 2.674 | 17 |
| 173 | Na 10 | 0.0063 −0.0190 −0.0000 | 0.58 | 2.921 | 17 |
| 174 | Na 10 | 0.0063 0.0064 −0.0179 | 0.54 | 2.650 | 17 |
| 175 | Na 11 | −0.0200 0.0000 −0.0000 | 0.70 | 2.721 | 17 |
| 176 | Na 11 | 0.0063 −0.0190 −0.0000 | 0.70 | 2.898 | 17 |
| 177 | Na 11 | 0.0063 0.0064 −0.0179 | 0.41 | 2.585 | 17 |
| 178 | Na 12 | −0.0200 0.0000 −0.0000 | 0.43 | 2.500 | 17 |
| 179 | Na 12 | 0.0063 −0.0190 −0.0000 | 0.55 | 2.819 | 17 |
| 180 | Na 12 | 0.0063 0.0064 −0.0179 | 0.58 | 2.690 | 17 |
| 181 | Na 13 | −0.0200 0.0000 −0.0000 | 0.58 | 2.849 | 17 |
| 182 | Na 13 | 0.0063 −0.0190 −0.0000 | 0.41 | 2.289 | 17 |
| 183 | Na 13 | 0.0063 0.0064 −0.0179 | 0.72 | 2.931 | 17 |
| 184 | Na 14 | −0.0200 0.0000 −0.0000 | 0.70 | 3.139 | 17 |
| 185 | Na 14 | 0.0063 −0.0190 −0.0000 | 0.49 | 2.786 | 17 |
| 186 | Na 14 | 0.0063 0.0064 −0.0179 | 0.51 | 2.324 | 17 |
| 187 | Na 15 | −0.0200 0.0000 −0.0000 | 0.71 | 3.088 | 17 |
| 188 | Na 15 | 0.0063 −0.0190 −0.0000 | 0.43 | 2.058 | 17 |
| 189 | Na 15 | 0.0063 0.0064 −0.0179 | 0.56 | 2.946 | 17 |
| 190 | Na 16 | −0.0200 0.0000 −0.0000 | 0.50 | 3.049 | 17 |
| 191 | Na 16 | 0.0063 −0.0190 −0.0000 | 0.66 | 3.162 | 17 |
| 192 | Na 16 | 0.0063 0.0064 −0.0179 | 0.42 | 2.092 | 17 |
| 193 | Na 17 | −0.0200 0.0000 −0.0000 | 0.56 | 2.650 | 17 |
| 194 | Na 17 | 0.0063 −0.0190 −0.0000 | 0.50 | 3.122 | 17 |
| 195 | Na 17 | 0.0063 0.0064 −0.0179 | 0.44 | 1.926 | 17 |
| 196 | Na 18 | −0.0200 0.0000 −0.0000 | 0.53 | 2.911 | 17 |
| 197 | Na 18 | 0.0063 −0.0190 −0.0000 | 0.50 | 2.199 | 17 |
| 198 | Na 18 | 0.0063 0.0064 −0.0179 | 0.48 | 2.422 | 17 |
| 199 | Cl 19 | −0.0200 0.0000 −0.0000 | 0.80 | 3.956 | 17 |
| 200 | Cl 19 | 0.0063 −0.0190 −0.0000 | 0.47 | 2.139 | 17 |
| 201 | Cl 19 | 0.0063 0.0064 −0.0179 | 0.77 | 3.866 | 17 |
| 202 | Cl 20 | −0.0200 0.0000 −0.0000 | 0.65 | 3.034 | 17 |
| 203 | Cl 20 | 0.0063 −0.0190 −0.0000 | 0.69 | 3.449 | 17 |
| 204 | Cl 20 | 0.0063 0.0064 −0.0179 | 0.70 | 3.269 | 17 |
| 205 | Cl 21 | −0.0200 0.0000 −0.0000 | 0.63 | 3.605 | 17 |
| 206 | Cl 21 | 0.0063 −0.0190 −0.0000 | 0.57 | 2.634 | 17 |
| 207 | Cl 21 | 0.0063 0.0064 −0.0179 | 0.73 | 3.413 | 17 |
| 208 | Cl 22 | −0.0200 0.0000 −0.0000 | 0.82 | 4.138 | 17 |
| 209 | Cl 22 | 0.0063 −0.0190 −0.0000 | 0.46 | 2.589 | 13 |
| 210 | Cl 22 | 0.0063 0.0064 −0.0179 | 0.82 | 4.027 | 17 |
| 211 | Cl 23 | −0.0200 0.0000 −0.0000 | 0.64 | 3.146 | 17 |
| 212 | Cl 23 | 0.0063 −0.0190 −0.0000 | 0.61 | 3.042 | 17 |
| 213 | Cl 23 | 0.0063 0.0064 −0.0179 | 0.67 | 3.314 | 17 |
| 214 | Cl 24 | −0.0200 0.0000 −0.0000 | 0.77 | 3.255 | 17 |
| 215 | Cl 24 | 0.0063 −0.0190 −0.0000 | 0.50 | 2.572 | 17 |
| 216 | Cl 24 | 0.0063 0.0064 −0.0179 | 0.63 | 3.421 | 17 |
| 217 | Cl 25 | −0.0200 0.0000 −0.0000 | 0.63 | 3.289 | 17 |
| 218 | Cl 25 | 0.0063 −0.0190 −0.0000 | 0.67 | 3.557 | 17 |
| 219 | Cl 25 | 0.0063 0.0064 −0.0179 | 0.61 | 3.235 | 17 |
| 220 | Cl 26 | −0.0200 0.0000 −0.0000 | 0.68 | 3.383 | 17 |
| 221 | Cl 26 | 0.0063 −0.0190 −0.0000 | 0.56 | 2.677 | 17 |
| 222 | Cl 26 | 0.0063 0.0064 −0.0179 | 0.72 | 3.545 | 13 |
| 223 | Cl 27 | −0.0200 0.0000 −0.0000 | 0.67 | 3.386 | 17 |
| 224 | Cl 27 | 0.0063 −0.0190 −0.0000 | 0.50 | 2.339 | 17 |
| 225 | Cl 27 | 0.0063 0.0064 −0.0179 | 0.70 | 3.560 | 17 |
| 226 | Cl 28 | −0.0200 0.0000 −0.0000 | 1.15 | 4.379 | 17 |
| 227 | Cl 28 | 0.0063 −0.0190 −0.0000 | 0.83 | 5.217 | 17 |
| 228 | Cl 28 | 0.0063 0.0064 −0.0179 | 0.41 | 2.346 | 17 |
| 229 | Cl 29 | −0.0200 0.0000 −0.0000 | 0.57 | 3.043 | 17 |
| 230 | Cl 29 | 0.0063 −0.0190 −0.0000 | 0.41 | 1.979 | 17 |
| 231 | Cl 29 | 0.0063 0.0064 −0.0179 | 0.77 | 3.596 | 14 |
| 232 | Cl 30 | −0.0200 0.0000 −0.0000 | 0.63 | 3.168 | 17 |
| 233 | Cl 30 | 0.0063 −0.0190 −0.0000 | 0.66 | 3.942 | 17 |
| 234 | Cl 30 | 0.0063 0.0064 −0.0179 | 0.68 | 3.344 | 17 |
| 235 | Cl 31 | −0.0200 0.0000 −0.0000 | 0.56 | 2.612 | 17 |
| 236 | Cl 31 | 0.0063 −0.0190 −0.0000 | 0.75 | 3.677 | 17 |
| 237 | Cl 31 | 0.0063 0.0064 −0.0179 | 0.52 | 2.837 | 17 |
| 238 | Cl 32 | −0.0200 0.0000 −0.0000 | 0.39 | 2.578 | 17 |
| 239 | Cl 32 | 0.0063 −0.0190 −0.0000 | 1.46 | 5.986 | 17 |
| 240 | Cl 32 | 0.0063 0.0064 −0.0179 | 0.72 | 5.187 | 17 |
| 241 | Cl 33 | −0.0200 0.0000 −0.0000 | 0.76 | 2.739 | 17 |
| 242 | Cl 33 | 0.0063 −0.0190 −0.0000 | 0.57 | 3.581 | 17 |
| 243 | Cl 33 | 0.0063 0.0064 −0.0179 | 2.00 | 8.610 | 17 |
| 244 | Cl 34 | −0.0200 0.0000 −0.0000 | 0.62 | 2.770 | 17 |
| 245 | Cl 34 | 0.0063 −0.0190 −0.0000 | 0.51 | 2.910 | 17 |
| 246 | Cl 34 | 0.0063 0.0064 −0.0179 | 0.49 | 2.427 | 17 |
| 247 | Cl 35 | −0.0200 0.0000 −0.0000 | 0.46 | 2.587 | 17 |
| 248 | Cl 35 | 0.0063 −0.0190 −0.0000 | 0.44 | 2.283 | 17 |
| 249 | Cl 35 | 0.0063 0.0064 −0.0179 | 0.92 | 6.181 | 17 |
| 250 | Cl 36 | −0.0200 0.0000 −0.0000 | 0.69 | 3.390 | 17 |
| 251 | Cl 36 | 0.0063 −0.0190 −0.0000 | 0.45 | 2.565 | 17 |
| 252 | Cl 36 | 0.0063 0.0064 −0.0179 | 1.53 | 6.485 | 17 |
| 253 | Cl 37 | −0.0200 0.0000 −0.0000 | 0.60 | 2.564 | 17 |
| 254 | Cl 37 | 0.0063 −0.0190 −0.0000 | 0.63 | 2.614 | 17 |
| 255 | Cl 37 | 0.0063 0.0064 −0.0179 | 1.13 | 7.757 | 17 |
| 256 | Cl 38 | −0.0200 0.0000 −0.0000 | 0.27 | 3.253 | 17 |
| 257 | Cl 38 | 0.0063 −0.0190 −0.0000 | 1.73 | 7.490 | 17 |
| 258 | Cl 38 | 0.0063 0.0064 −0.0179 | 0.97 | 4.834 | 17 |
| 259 | Cl 39 | −0.0200 0.0000 −0.0000 | 0.66 | 2.657 | 17 |
| 260 | Cl 39 | 0.0063 −0.0190 −0.0000 | 0.47 | 2.696 | 17 |
| 261 | Cl 39 | 0.0063 0.0064 −0.0179 | 1.27 | 6.346 | 17 |
| 262 | Cl 40 | −0.0200 0.0000 −0.0000 | 0.60 | 2.855 | 17 |
| 263 | Cl 40 | 0.0063 −0.0190 −0.0000 | 0.68 | 2.986 | 17 |
| 264 | Cl 40 | 0.0063 0.0064 −0.0179 | 0.51 | 2.620 | 17 |
| 265 | Cl 41 | −0.0200 0.0000 −0.0000 | 0.51 | 2.760 | 17 |
| 266 | Cl 41 | 0.0063 −0.0190 −0.0000 | 0.65 | 3.505 | 17 |
| 267 | Cl 41 | 0.0063 0.0064 −0.0179 | 0.71 | 3.152 | 17 |
| 268 | Cl 42 | −0.0200 0.0000 −0.0000 | 0.51 | 2.504 | 17 |
| 269 | Cl 42 | 0.0063 −0.0190 −0.0000 | 0.74 | 4.101 | 17 |
| 270 | Cl 42 | 0.0063 0.0064 −0.0179 | 1.34 | 6.210 | 17 |
| 271 | Cu 43 | −0.0200 0.0000 −0.0000 | 0.63 | 1.561 | 17 |
| 272 | Cu 43 | 0.0063 −0.0190 −0.0000 | 0.18 | 3.402 | 17 |
| 273 | Cu 43 | 0.0063 0.0064 −0.0179 | 1.26 | 6.764 | 17 |
| 274 | Cu 44 | −0.0200 0.0000 −0.0000 | −0.16 | 1.037 | 17 |
| 275 | Cu 44 | 0.0063 −0.0190 −0.0000 | 1.05 | 4.328 | 17 |
| 276 | Cu 44 | 0.0063 0.0064 −0.0179 | 1.41 | 6.139 | 17 |
| 277 | Cu 45 | −0.0200 0.0000 −0.0000 | 0.09 | 0.738 | 17 |
| 278 | Cu 45 | 0.0063 −0.0190 −0.0000 | 0.30 | 1.154 | 17 |
| 279 | Cu 45 | 0.0063 0.0064 −0.0179 | 1.47 | 6.092 | 17 |
| 280 | Cu 46 | −0.0200 0.0000 −0.0000 | 0.09 | 0.676 | 17 |
| 281 | Cu 46 | 0.0063 −0.0190 −0.0000 | 0.40 | 1.832 | 17 |
| 282 | Cu 46 | 0.0063 0.0064 −0.0179 | 2.42 | 11.334 | 17 |
| 283 | Ag 47 | −0.0200 0.0000 −0.0000 | 0.48 | 2.321 | 17 |
| 284 | Ag 47 | 0.0063 −0.0190 −0.0000 | 0.50 | 2.068 | 17 |
| 285 | Ag 47 | 0.0063 0.0064 −0.0179 | 0.74 | 3.235 | 17 |
| 286 | Ag 48 | −0.0200 0.0000 −0.0000 | 0.52 | 2.305 | 17 |
| 287 | Ag 48 | 0.0063 −0.0190 −0.0000 | 0.52 | 2.308 | 17 |
| 288 | Ag 48 | 0.0063 0.0064 −0.0179 | 0.57 | 2.219 | 17 |

## The run that the report quotes

```
DAV:  11    -0.363468622743E+03    0.45221E-04   -0.11530E-04  5864   0.691E-02    0.153E-02
DAV:  12    -0.363468597293E+03    0.25449E-04   -0.42043E-05  5544   0.332E-02    0.129E-02
DAV:  13    -0.363468608825E+03   -0.11532E-04   -0.75654E-06  3904   0.188E-02    0.768E-03
DAV:  14    -0.363468613862E+03   -0.50370E-05   -0.43993E-06  3496   0.116E-02    0.407E-03
DAV:  15    -0.363468616910E+03   -0.30478E-05   -0.17204E-06  2872   0.852E-03    0.228E-03
DAV:  16    -0.363468620202E+03   -0.32922E-05   -0.79799E-07  2464   0.465E-03    0.146E-03
DAV:  17    -0.363468620140E+03    0.62471E-07   -0.36901E-07  2384   0.356E-03
   1 F= -.36346862E+03 E0= -.36346862E+03  d E =-.187313E-12
```

```
  FREE ENERGIE OF THE ION-ELECTRON SYSTEM (eV)
  ---------------------------------------------------
  free  energy   TOTEN  =      -363.46862014 eV

  energy  without entropy=     -363.46862014  energy(sigma->0) =     -363.46862014
 POSITION                                       TOTAL-FORCE (eV/Angst)
 -----------------------------------------------------------------------------------
     -0.93344      9.76055      0.51652        -0.005607      0.001046     -0.002370
      1.07382     -0.95719      6.53188         0.002530      0.000550     -0.000619
      1.03524      0.31065      2.99817         0.013026     -0.007766     -0.007000
     -0.87031      2.16704      5.80549        -0.014579     -0.004399     -0.008014
     -0.89490      3.40127      2.43471        -0.007484      0.013930     -0.002746
      4.95511      6.63825      1.22649        -0.004917     -0.001655     -0.000979
      1.09313      4.07322      8.59750         0.000155      0.002740     -0.000805
     -0.87648      8.56102      3.96843         0.004073      0.003280      0.001692
      3.05477      9.97374      0.39538         0.003998      0.003291     -0.000456
     -2.78285      5.41866      4.94319        -0.000400     -0.002750     -0.001561
      1.05916      6.64680      1.20413         0.005149      0.005691     -0.002023
     -0.81916      7.35902      7.74939        -0.002444     -0.004376     -0.000720
     -4.72994      8.62606      3.97524        -0.003654     -0.002969      0.001770
     -2.79490      4.09777      8.62459         0.001748     -0.000008     -0.000273
      1.06947      5.33405      4.90803         0.002836      0.002747      0.002528
      4.92956      0.26708      3.07716        -0.005601      0.000717     -0.001412
      3.01662      2.13648      5.79909         0.001830     -0.003321      0.001606
      2.98367      3.37202      2.15345        -0.001533      0.001894     -0.002366
     -0.83279      3.45682     10.37720         0.000693      0.000743     -0.001140
      1.03798      9.25145      2.15864         0.001482      0.000311      0.001830
     -2.76708      9.33897      2.19778        -0.002992      0.001332     -0.000189
     -4.73083      3.62410     10.43562        -0.000536     -0.002446     -0.001407
      3.01065      5.99661      3.09298         0.000204      0.000491      0.001154
     -2.80824      8.06212      5.88427         0.005132      0.000925      0.001677
      1.06112      7.95978      5.79547        -0.000366     -0.001607     -0.000288
     -0.85585      5.91258      3.06860         0.001030      0.001147      0.000659
     -0.85036      4.72424      6.74136         0.000679     -0.000547      0.001121
     -2.80048      6.71061      9.56723         0.010867     -0.005714     -0.001488
     -6.52770      6.73231      9.52286         0.000163      0.001353      0.000404
     -4.72338      4.69784      6.71549        -0.000484     -0.005565      0.000242
      2.82763     -0.36456      4.82709         0.000429      0.000270      0.001142
     -2.66340      1.62962      7.50439        -0.005009      0.009634     -0.015329
      0.95207      1.51866      7.44477         0.024756      0.058555     -0.094173
     -0.81732     -0.30877      4.92864         0.004217     -0.001182      0.003374
      2.89148     -1.52193      8.35602        -0.003535      0.001775     -0.018239
      1.01560      4.03046      0.36364        -0.000066     -0.004386      0.008813
      5.06330      3.97747      0.53271        -0.015943      0.025226     -0.134868
     -0.68187     -1.46076      8.55167        -0.020129      0.002307     -0.002008
      2.90987      0.77292      1.32617         0.003993     -0.003697     -0.000598
      0.96717      2.73502      3.98302        -0.000257      0.003133      0.003193
     -2.70472      2.82020      4.03704        -0.000073     -0.002639      0.003416
     -0.78438      1.04233      1.39014         0.002288     -0.002921      0.003052
     -2.10708      0.24742      9.14913         0.015580     -0.021907     -0.007927
     -0.48462     -3.13350     10.00312        -0.018547      0.005290      0.003357
     -4.42059     -1.46547     10.51693        -0.004828      0.003276      0.013792
      0.74480      0.49979      9.33569         0.007891     -0.080240      0.236487
     -4.76980      7.25732      7.56540         0.000772      0.005301      0.007374
      4.88061     -0.99732      6.64515         0.003464      0.003138      0.010317
 -----------------------------------------------------------------------------------
    total drift:                                0.003208      0.013909      0.016967
```

Further known sources of error: the form of the fit or interpolation; the PAW files or their frozen cores; the phonons' missing dipole–dipole term; a numerical error that none of the above covers.
